# More states and competing phases in DFT: NaCr3Cl8O

DFT here is VASP in r²SCAN+rVV10.

S2, as DFT relaxed it:
P-1; a 6.008, b 11.939, c 15.336, α 88.1, β 78.7, γ 89.4
Na 2i 0.527 0.550 0.835
Na 2i 0.562 0.951 0.164
Cr 2i 0.609 0.742 0.389
Cr 2i 0.913 0.763 0.735
Cr 2i 0.471 0.756 0.615
Cr 2i 0.824 0.756 0.937
Cr 2i 0.171 0.736 0.267
Cr 2i 0.262 0.742 0.066
Cl 2i 0.597 0.629 0.040
Cl 2i 0.781 0.642 0.637
Cl 2i 0.152 0.866 0.612
Cl 2i 0.239 0.646 0.725
Cl 2i 0.592 0.873 0.719
Cl 2i 0.687 0.861 0.497
Cl 2i 0.391 0.639 0.506
Cl 2i 0.017 0.890 0.835
Cl 2i 0.143 0.643 0.945
Cl 2i 0.487 0.868 0.961
Cl 2i 0.298 0.855 0.367
Cl 2i 0.929 0.632 0.391
Cl 2i 0.941 0.855 0.057
Cl 2i 0.069 0.607 0.168
Cl 2i 0.490 0.625 0.284
Cl 2i 0.841 0.851 0.278
O 2i 0.319 0.811 0.165
O 2i 0.765 0.689 0.837
Na has 5 or 6 Cl/O at 2.20–3.04 Å; Cr has 6 Cl/O at 1.84–2.46 Å.

The relaxation of S2 on the coarser k-mesh, printed by the script:
step   energy/eV  volume/Å³  force/(eV/Å)  pressure/GPa  cycles
   1  -506.48275   1077.441        0.1903         0.588      21
   2  -506.46096   1096.079        0.1838         0.149      13
   3  -506.50742   1078.145        0.0233         0.134      11

VASP's OSZICAR for S2, on the final 4×2×2 k-mesh:
       N       E                     dE             d eps       ncg     rms          rms(c)
DAV:   1     0.919826142440E+04    0.91983E+04   -0.19920E+05 16065   0.180E+03
DAV:   2     0.156943758999E+04   -0.76288E+04   -0.72134E+04 21765   0.988E+02
DAV:   3    -0.296040595862E+03   -0.18655E+04   -0.17451E+04 28185   0.588E+02
DAV:   4    -0.647204184180E+03   -0.35116E+03   -0.33591E+03 28515   0.333E+02
DAV:   5    -0.688958704620E+03   -0.41755E+02   -0.39356E+02 28215   0.120E+02
DAV:   6    -0.696279431949E+03   -0.73207E+01   -0.68687E+01 27855   0.298E+01    0.628E+01
DAV:   7    -0.505907299654E+03    0.19037E+03   -0.19144E+02 25920   0.985E+01    0.322E+01
DAV:   8    -0.504126171269E+03    0.17811E+01   -0.72356E+01 27015   0.491E+01    0.263E+01
DAV:   9    -0.505874189902E+03   -0.17480E+01   -0.86207E+00 26385   0.195E+01    0.213E+01
DAV:  10    -0.506015816809E+03   -0.14163E+00   -0.67241E+00 27765   0.137E+01    0.556E+00
DAV:  11    -0.506529904284E+03   -0.51409E+00   -0.10905E+00 26835   0.771E+00    0.352E+00
DAV:  12    -0.506564658483E+03   -0.34754E-01   -0.26503E-01 28320   0.599E+00    0.136E+00
DAV:  13    -0.506568878977E+03   -0.42205E-02   -0.44399E-02 28230   0.970E-01    0.799E-01
DAV:  14    -0.506563342279E+03    0.55367E-02   -0.28261E-02 26355   0.538E-01    0.303E-01
DAV:  15    -0.506563652797E+03   -0.31052E-03   -0.55419E-03 28005   0.401E-01    0.192E-01
DAV:  16    -0.506563602339E+03    0.50458E-04   -0.84232E-04 25755   0.168E-01    0.139E-01
DAV:  17    -0.506563711372E+03   -0.10903E-03   -0.40998E-04 25320   0.115E-01    0.650E-02
DAV:  18    -0.506563732370E+03   -0.20998E-04   -0.98905E-05 17355   0.926E-02    0.357E-02
DAV:  19    -0.506563750134E+03   -0.17765E-04   -0.69039E-05 16080   0.474E-02    0.216E-02
DAV:  20    -0.506563750176E+03   -0.41335E-07   -0.13769E-05 12105   0.385E-02
   1 F= -.50656375E+03 E0= -.50656375E+03  d E =-.901757E-36  mag=    36.0000

S3, as DFT relaxed it:
Cm; a 6.028, b 30.086, c 11.980, α 90.0, β 95.6, γ 90.0
Na 4b 0.160 0.169 0.786
Na 4b 0.160 0.169 0.286
Cr 4b 0.473 0.443 0.593
Cr 4b 0.470 0.117 0.582
Cr 4b 0.462 0.218 0.576
Cr 4b 0.474 0.443 0.093
Cr 4b 0.471 0.117 0.082
Cr 4b 0.463 0.218 0.076
Cl 4b 0.618 0.278 0.967
Cl 4b 0.636 0.057 0.982
Cl 4b 0.313 0.067 0.707
Cl 4b 0.125 0.109 0.973
Cl 4b 0.814 0.113 0.699
Cl 2a 0.860 0.000 0.709
Cl 2a 0.118 0.000 0.990
Cl 4b 0.597 0.167 0.949
Cl 4b 0.805 0.229 0.693
Cl 4b 0.617 0.278 0.467
Cl 4b 0.635 0.057 0.483
Cl 4b 0.314 0.067 0.207
Cl 4b 0.124 0.109 0.473
Cl 4b 0.814 0.113 0.198
Cl 2a 0.861 0.000 0.209
Cl 2a 0.117 0.000 0.490
Cl 4b 0.596 0.167 0.449
Cl 4b 0.806 0.229 0.193
O 4b 0.888 0.332 0.654
O 4b 0.889 0.332 0.154
Na has 5 Cl/O at 2.20–2.94 Å; Cr has 6 Cl/O at 1.84–2.46 Å.

The relaxation of S3 on the coarser k-mesh, printed by the script:
step   energy/eV  volume/Å³  force/(eV/Å)  pressure/GPa  cycles
   1  -506.48031   1078.422        0.1839         0.584      19
   2   -506.4632   1096.984        0.1731         0.136      13
   3  -506.51044   1081.132        0.0271         0.104      11

VASP's OSZICAR for S3, on the final 4×2×2 k-mesh:
       N       E                     dE             d eps       ncg     rms          rms(c)
DAV:   1     0.943203616912E+04    0.94320E+04   -0.19879E+05 12900   0.187E+03
DAV:   2     0.165033084191E+04   -0.77817E+04   -0.74053E+04 18228   0.105E+03
DAV:   3    -0.248165713391E+03   -0.18985E+04   -0.17796E+04 22740   0.653E+02
DAV:   4    -0.632639396710E+03   -0.38447E+03   -0.36813E+03 22548   0.365E+02
DAV:   5    -0.683871348274E+03   -0.51232E+02   -0.48464E+02 22560   0.145E+02
DAV:   6    -0.694059139574E+03   -0.10188E+02   -0.94337E+01 22356   0.363E+01    0.630E+01
DAV:   7    -0.504058882780E+03    0.19000E+03   -0.22218E+02 20844   0.104E+02    0.322E+01
DAV:   8    -0.503589268616E+03    0.46961E+00   -0.85746E+01 21660   0.509E+01    0.263E+01
DAV:   9    -0.505728995139E+03   -0.21397E+01   -0.12256E+01 20544   0.214E+01    0.214E+01
DAV:  10    -0.505944826156E+03   -0.21583E+00   -0.70982E+00 21720   0.140E+01    0.529E+00
DAV:  11    -0.506497763688E+03   -0.55294E+00   -0.12945E+00 21300   0.710E+00    0.341E+00
DAV:  12    -0.506561291059E+03   -0.63527E-01   -0.22637E-01 22224   0.581E+00    0.156E+00
DAV:  13    -0.506569484713E+03   -0.81937E-02   -0.67951E-02 22200   0.168E+00    0.844E-01
DAV:  14    -0.506563953642E+03    0.55311E-02   -0.34235E-02 21180   0.862E-01    0.311E-01
DAV:  15    -0.506564423005E+03   -0.46936E-03   -0.72901E-03 21936   0.428E-01    0.195E-01
DAV:  16    -0.506564281502E+03    0.14150E-03   -0.10350E-03 20400   0.293E-01    0.143E-01
DAV:  17    -0.506564449720E+03   -0.16822E-03   -0.61798E-04 19500   0.120E-01    0.802E-02
DAV:  18    -0.506564458289E+03   -0.85687E-05   -0.13580E-04 14892   0.126E-01
   1 F= -.50656446E+03 E0= -.50656446E+03  d E =-.861088E-15  mag=    36.0000

S4, as DFT relaxed it:
P-1; a 6.004, b 6.032, c 15.353, α 89.7, β 78.7, γ 83.1
Na 2i 0.071 0.586 0.164
Cr 2i 0.933 0.992 0.613
Cr 2i 0.626 0.015 0.266
Cr 2i 0.718 0.007 0.064
Cl 2i 0.978 0.764 0.959
Cl 2i 0.785 0.781 0.368
Cl 2i 0.361 0.225 0.387
Cl 2i 0.325 0.787 0.278
Cl 2i 0.918 0.237 0.281
Cl 2i 0.827 0.224 0.502
Cl 2i 0.488 0.269 0.166
Cl 2i 0.425 0.786 0.055
O 2i 0.207 0.133 0.836
Na has 6 Cl/O at 2.23–2.97 Å; Cr has 6 Cl/O at 1.85–2.45 Å.

The relaxation of S4 on the coarser k-mesh, printed by the script:
step   energy/eV  volume/Å³  force/(eV/Å)  pressure/GPa  cycles
   1    -253.202    540.245        0.1878         0.577      21
   2  -253.18767    551.103         0.192         0.079      14
   3   -253.2138    541.339        0.0264         0.109      13

VASP's OSZICAR for S4, on the final 4×4×2 k-mesh:
       N       E                     dE             d eps       ncg     rms          rms(c)
DAV:   1     0.463051007196E+04    0.46305E+04   -0.10054E+05 12960   0.187E+03
DAV:   2     0.769298357873E+03   -0.38612E+04   -0.36797E+04 18552   0.105E+03
DAV:   3    -0.145451198904E+03   -0.91475E+03   -0.85822E+03 22480   0.631E+02
DAV:   4    -0.320444252003E+03   -0.17499E+03   -0.16789E+03 22648   0.345E+02
DAV:   5    -0.342986270958E+03   -0.22542E+02   -0.21175E+02 22608   0.121E+02
DAV:   6    -0.347404803419E+03   -0.44185E+01   -0.40659E+01 22480   0.326E+01    0.445E+01
DAV:   7    -0.252362738476E+03    0.95042E+02   -0.10845E+02 21224   0.103E+02    0.228E+01
DAV:   8    -0.251887720606E+03    0.47502E+00   -0.39289E+01 21536   0.504E+01    0.185E+01
DAV:   9    -0.252861169266E+03   -0.97345E+00   -0.51340E+00 20784   0.199E+01    0.150E+01
DAV:  10    -0.252958047544E+03   -0.96878E-01   -0.34062E+00 21728   0.135E+01    0.374E+00
DAV:  11    -0.253216295781E+03   -0.25825E+00   -0.56358E-01 21440   0.689E+00    0.239E+00
DAV:  12    -0.253240913363E+03   -0.24618E-01   -0.11075E-01 22272   0.571E+00    0.103E+00
DAV:  13    -0.253244103076E+03   -0.31897E-02   -0.27964E-02 21952   0.145E+00    0.593E-01
DAV:  14    -0.253241332445E+03    0.27706E-02   -0.16227E-02 21528   0.792E-01    0.215E-01
DAV:  15    -0.253241570472E+03   -0.23803E-03   -0.30699E-03 22376   0.394E-01    0.134E-01
DAV:  16    -0.253241508534E+03    0.61938E-04   -0.48146E-04 21448   0.242E-01    0.103E-01
DAV:  17    -0.253241612966E+03   -0.10443E-03   -0.25973E-04 19816   0.103E-01    0.524E-02
DAV:  18    -0.253241619204E+03   -0.62373E-05   -0.52501E-05 14928   0.113E-01
   1 F= -.25324162E+03 E0= -.25324162E+03  d E =-.405784E-14  mag=    18.0000

S6, as DFT relaxed it:
P-1; a 8.305, b 8.330, c 15.849, α 98.8, β 98.5, γ 90.6
Na 2i 0.017 0.603 0.881
Na 2i 0.343 0.928 0.215
Cr 2i 0.720 0.722 0.390
Cr 2i 0.567 0.564 0.724
Cr 2i 0.628 0.631 0.954
Cr 2i 0.205 0.209 0.387
Cr 2i 0.046 0.038 0.714
Cr 2i 0.123 0.116 0.946
Cl 2i 0.159 0.923 0.044
Cl 2i 0.352 0.586 0.162
Cl 2i 0.074 0.817 0.610
Cl 2i 0.517 0.744 0.626
Cl 2i 0.336 0.108 0.716
Cl 2i 0.288 0.509 0.718
Cl 2i 0.219 0.438 0.503
Cl 2i 0.287 0.060 0.499
Cl 2i 0.556 0.782 0.838
Cl 2i 0.119 0.887 0.830
Cl 2i 0.337 0.552 0.946
Cl 2i 0.436 0.669 0.380
Cl 2i 0.994 0.775 0.384
Cl 2i 0.597 0.853 0.058
Cl 2i 0.964 0.740 0.170
Cl 2i 0.157 0.395 0.284
O 2i 0.845 0.698 0.972
O 2i 0.171 0.025 0.302
Na has 5 Cl/O at 2.21–2.90 Å; Cr has 6 Cl/O at 1.84–2.48 Å.

The relaxation of S6 on the coarser k-mesh, printed by the script:
step   energy/eV  volume/Å³  force/(eV/Å)  pressure/GPa  cycles
   1  -506.43343   1068.441        0.1599         0.574      19
   2  -506.40616   1089.928        0.1595         0.042      13
   3  -506.45567   1070.973        0.0315         0.093      11

VASP's OSZICAR for S6, on the final 3×3×2 k-mesh:
       N       E                     dE             d eps       ncg     rms          rms(c)
DAV:   1     0.943040555907E+04    0.94304E+04   -0.19944E+05 13056   0.188E+03
DAV:   2     0.164601278596E+04   -0.77844E+04   -0.74082E+04 18192   0.106E+03
DAV:   3    -0.246161856196E+03   -0.18922E+04   -0.17711E+04 22752   0.646E+02
DAV:   4    -0.632009126704E+03   -0.38585E+03   -0.36907E+03 22512   0.362E+02
DAV:   5    -0.683868950895E+03   -0.51860E+02   -0.49195E+02 22620   0.145E+02
DAV:   6    -0.693996435382E+03   -0.10127E+02   -0.93891E+01 22332   0.361E+01    0.629E+01
DAV:   7    -0.504065253333E+03    0.18993E+03   -0.21831E+02 20808   0.104E+02    0.321E+01
DAV:   8    -0.503517275552E+03    0.54798E+00   -0.84201E+01 21492   0.511E+01    0.263E+01
DAV:   9    -0.505621138748E+03   -0.21039E+01   -0.12051E+01 20736   0.212E+01    0.214E+01
DAV:  10    -0.505864086028E+03   -0.24295E+00   -0.70263E+00 21528   0.139E+01    0.528E+00
DAV:  11    -0.506398338766E+03   -0.53425E+00   -0.13108E+00 21372   0.722E+00    0.344E+00
DAV:  12    -0.506462049442E+03   -0.63711E-01   -0.22252E-01 22176   0.586E+00    0.160E+00
DAV:  13    -0.506469317236E+03   -0.72678E-02   -0.68081E-02 22236   0.176E+00    0.864E-01
DAV:  14    -0.506463463789E+03    0.58534E-02   -0.35064E-02 21096   0.827E-01    0.323E-01
DAV:  15    -0.506463917903E+03   -0.45411E-03   -0.84335E-03 21912   0.425E-01    0.201E-01
DAV:  16    -0.506463760158E+03    0.15775E-03   -0.12299E-03 20388   0.297E-01    0.156E-01
DAV:  17    -0.506463897072E+03   -0.13691E-03   -0.65153E-04 20148   0.154E-01    0.859E-02
DAV:  18    -0.506463894470E+03    0.26027E-05   -0.30747E-04 19572   0.150E-01    0.435E-02
DAV:  19    -0.506463897094E+03   -0.26243E-05   -0.28693E-05 10452   0.491E-02
   1 F= -.50646390E+03 E0= -.50646390E+03  d E =-.165353E-33  mag=    36.0000

S13, as DFT relaxed it:
P-1; a 8.123, b 8.568, c 15.650, α 93.2, β 99.9, γ 90.9
Na 2i 0.594 0.169 0.631
Na 2i 0.249 0.670 0.704
Cr 2i 0.152 0.153 0.547
Cr 2i 0.975 0.973 0.889
Cr 2i 0.206 0.203 0.777
Cr 2i 0.350 0.356 0.447
Cr 2i 0.309 0.321 0.214
Cr 2i 0.492 0.485 0.887
Cl 2i 0.713 0.479 0.676
Cl 2i 0.384 0.162 0.338
Cl 2i 0.080 0.853 0.224
Cl 2i 0.765 0.999 0.330
Cl 2i 0.198 0.426 0.866
Cl 2i 0.258 0.033 0.888
Cl 2i 0.987 0.759 0.791
Cl 2i 0.952 0.178 0.991
Cl 2i 0.308 0.092 0.123
Cl 2i 0.219 0.481 0.102
Cl 2i 0.357 0.591 0.537
Cl 2i 0.143 0.928 0.453
Cl 2i 0.059 0.319 0.436
Cl 2i 0.870 0.645 0.344
Cl 2i 0.492 0.253 0.791
Cl 2i 0.463 0.683 0.991
O 2i 0.364 0.217 0.534
O 2i 0.522 0.381 0.203
Na has 5 or 6 Cl/O at 2.22–3.04 Å; Cr has 6 Cl/O at 1.83–2.49 Å.

The relaxation of S13 on the coarser k-mesh, printed by the script:
step   energy/eV  volume/Å³  force/(eV/Å)  pressure/GPa  cycles
   1  -506.38837   1069.922        0.1568         0.563      19
   2  -506.35866   1091.437        0.1831         0.038      13
   3  -506.40946   1072.383         0.051           0.1      14
   4  -506.40987   1070.965        0.0209          0.08      12

VASP's OSZICAR for S13, on the final 3×3×2 k-mesh:
       N       E                     dE             d eps       ncg     rms          rms(c)
DAV:   1     0.943082916136E+04    0.94308E+04   -0.19897E+05 12984   0.187E+03
DAV:   2     0.163114180308E+04   -0.77997E+04   -0.74260E+04 18240   0.106E+03
DAV:   3    -0.251629738400E+03   -0.18828E+04   -0.17637E+04 22776   0.651E+02
DAV:   4    -0.633409389205E+03   -0.38178E+03   -0.36512E+03 22572   0.362E+02
DAV:   5    -0.684051617703E+03   -0.50642E+02   -0.47927E+02 22620   0.145E+02
DAV:   6    -0.694050224346E+03   -0.99986E+01   -0.92822E+01 22368   0.358E+01    0.629E+01
DAV:   7    -0.504076735510E+03    0.18997E+03   -0.21861E+02 20820   0.104E+02    0.321E+01
DAV:   8    -0.503507648596E+03    0.56909E+00   -0.84516E+01 21456   0.512E+01    0.263E+01
DAV:   9    -0.505606049000E+03   -0.20984E+01   -0.12170E+01 20616   0.214E+01    0.214E+01
DAV:  10    -0.505825679045E+03   -0.21963E+00   -0.70081E+00 21552   0.143E+01    0.528E+00
DAV:  11    -0.506356492976E+03   -0.53081E+00   -0.13670E+00 21456   0.727E+00    0.345E+00
DAV:  12    -0.506416555227E+03   -0.60062E-01   -0.22197E-01 22212   0.580E+00    0.165E+00
DAV:  13    -0.506423640489E+03   -0.70853E-02   -0.70551E-02 22152   0.184E+00    0.873E-01
DAV:  14    -0.506417884902E+03    0.57556E-02   -0.35229E-02 21192   0.822E-01    0.331E-01
DAV:  15    -0.506418372103E+03   -0.48720E-03   -0.85901E-03 21936   0.421E-01    0.204E-01
DAV:  16    -0.506418224100E+03    0.14800E-03   -0.11877E-03 20376   0.291E-01    0.157E-01
DAV:  17    -0.506418374593E+03   -0.15049E-03   -0.69083E-04 20364   0.152E-01    0.860E-02
DAV:  18    -0.506418374413E+03    0.18048E-06   -0.28694E-04 19308   0.148E-01    0.440E-02
DAV:  19    -0.506418377956E+03   -0.35430E-05   -0.29769E-05 10476   0.500E-02
   1 F= -.50641838E+03 E0= -.50641838E+03  d E =-.217985E-21  mag=    36.0000

NaCrCl4, as DFT relaxed it:
C2/c; a 7.065, b 15.016, c 6.074, α 90.0, β 119.1, γ 90.0
Na 4e 0.500 0.703 0.750
Cr 4e 0.500 0.560 0.250
Cl 8f 0.231 0.833 0.743
Cl 8f 0.713 0.553 0.695
Na has 6 Cl at 2.68–2.82 Å; Cr has 6 Cl at 2.30–2.40 Å.

The relaxation of NaCrCl4 on the coarser k-mesh, printed by the script:
step   energy/eV  volume/Å³  force/(eV/Å)  pressure/GPa  cycles
   1  -105.92968    335.723        0.0595        -0.837      21
   2   -105.9616    329.023        0.0635         -0.65      15
   3  -105.99693    319.908        0.0638        -0.401      16
   4  -106.02206    310.734        0.0632        -0.136      16
   5  -106.03671    302.438        0.0702         0.099      16
   6  -106.04693      294.8        0.0458         0.206      14
   7  -106.05448    289.394        0.0432         0.269      14
   8  -106.05955    283.976        0.0515         0.316      14
   9  -106.06194    281.267        0.0145         0.151      14
  10  -106.06265    280.352        0.0186         0.152      14
  11   -106.0624    281.515         0.014          0.05      13

VASP's OSZICAR for NaCrCl4, on the final 5×4×3 k-mesh:
       N       E                     dE             d eps       ncg     rms          rms(c)
DAV:   1     0.163282000126E+04    0.16328E+04   -0.46286E+04  8944   0.167E+03
DAV:   2     0.126813613718E+03   -0.15060E+04   -0.14263E+04 13148   0.791E+02
DAV:   3    -0.124715002070E+03   -0.25153E+03   -0.24479E+03 14264   0.332E+02
DAV:   4    -0.140683496450E+03   -0.15968E+02   -0.15757E+02 14856   0.849E+01
DAV:   5    -0.141269258121E+03   -0.58576E+00   -0.57875E+00 14592   0.205E+01
DAV:   6    -0.141311403004E+03   -0.42145E-01   -0.41870E-01 15080   0.465E+00    0.251E+01
DAV:   7    -0.106070072206E+03    0.35241E+02   -0.30103E+01 13568   0.766E+01    0.127E+01
DAV:   8    -0.105802299434E+03    0.26777E+00   -0.76149E+00 14648   0.372E+01    0.106E+01
DAV:   9    -0.105986821093E+03   -0.18452E+00   -0.58662E-01 14312   0.136E+01    0.769E+00
DAV:  10    -0.105986578301E+03    0.24279E-03   -0.94060E-01 13808   0.112E+01    0.249E+00
DAV:  11    -0.106065008726E+03   -0.78430E-01   -0.15001E-01 13536   0.577E+00    0.150E+00
DAV:  12    -0.106062480897E+03    0.25278E-02   -0.27878E-02 15352   0.348E+00    0.835E-01
DAV:  13    -0.106063689286E+03   -0.12084E-02   -0.53860E-03 13576   0.522E-01    0.320E-01
DAV:  14    -0.106062289526E+03    0.13998E-02   -0.43309E-03 14680   0.104E+00    0.125E-01
DAV:  15    -0.106062381068E+03   -0.91542E-04   -0.91634E-04 13536   0.173E-01    0.907E-02
DAV:  16    -0.106062394539E+03   -0.13472E-04   -0.84951E-05 13432   0.150E-01    0.657E-02
DAV:  17    -0.106062393079E+03    0.14604E-05   -0.56637E-05 11944   0.134E-01    0.310E-02
DAV:  18    -0.106062402175E+03   -0.90959E-05   -0.20050E-05  8968   0.803E-02    0.126E-02
DAV:  19    -0.106062405597E+03   -0.34221E-05   -0.13287E-05  7440   0.299E-02
   1 F= -.10606241E+03 E0= -.10606241E+03  d E =-.332782E-27  mag=     6.0000

Na3Cr2Cl9, as DFT relaxed it:
P63/mmc; a 6.682, b 6.682, c 17.165, α 90.0, β 90.0, γ 120.0
Na 2b 0.000 0.000 0.750
Na 4f 0.667 0.333 0.959
Cr 4f 0.667 0.333 0.160
Cl 6h 0.493 0.986 0.750
Cl 12k 0.170 0.339 0.913
Na has 9 or 12 Cl at 2.90–3.43 Å; Cr has 6 Cl at 2.27–2.41 Å.

The relaxation of Na3Cr2Cl9 on the coarser k-mesh, printed by the script:
step   energy/eV  volume/Å³  force/(eV/Å)  pressure/GPa  cycles
   1  -236.80563    713.354        0.1648        -0.958      21
   2  -236.89682    699.178         0.162        -0.726      13
   3  -236.99527    678.716        0.1015        -0.326      13
   4  -237.01906     660.47        0.0108         0.164      13
   5  -237.02098    663.638        0.0026          0.09      11

VASP's OSZICAR for Na3Cr2Cl9, on the final 4×4×2 k-mesh:
       N       E                     dE             d eps       ncg     rms          rms(c)
DAV:   1     0.420290513173E+04    0.42029E+04   -0.99416E+04  5168   0.175E+03
DAV:   2     0.704359487617E+03   -0.34985E+04   -0.33175E+04  7088   0.853E+02
DAV:   3    -0.147474274943E+03   -0.85183E+03   -0.80211E+03  8576   0.472E+02
DAV:   4    -0.294538558874E+03   -0.14706E+03   -0.14207E+03  8776   0.249E+02
DAV:   5    -0.309016403794E+03   -0.14478E+02   -0.13838E+02  9312   0.720E+01
DAV:   6    -0.310766050840E+03   -0.17496E+01   -0.16685E+01  9272   0.212E+01    0.369E+01
DAV:   7    -0.236199801020E+03    0.74566E+02   -0.72193E+01  8048   0.768E+01    0.184E+01
DAV:   8    -0.236725641540E+03   -0.52584E+00   -0.17936E+01  8784   0.294E+01    0.159E+01
DAV:   9    -0.237027797332E+03   -0.30216E+00   -0.14308E+00  8704   0.107E+01    0.116E+01
DAV:  10    -0.236927588156E+03    0.10021E+00   -0.27269E+00  8024   0.851E+00    0.357E+00
DAV:  11    -0.237100511825E+03   -0.17292E+00   -0.36790E-01  8496   0.564E+00    0.234E+00
DAV:  12    -0.237094226916E+03    0.62849E-02   -0.51848E-02  8472   0.377E+00    0.119E+00
DAV:  13    -0.237092848743E+03    0.13782E-02   -0.18496E-02  8592   0.977E-01    0.510E-01
DAV:  14    -0.237091207968E+03    0.16408E-02   -0.10337E-02  8200   0.402E-01    0.290E-01
DAV:  15    -0.237091909209E+03   -0.70124E-03   -0.21343E-03  8936   0.315E-01    0.116E-01
DAV:  16    -0.237092257390E+03   -0.34818E-03   -0.37556E-04  7912   0.169E-01    0.764E-02
DAV:  17    -0.237092392160E+03   -0.13477E-03   -0.20305E-04  7704   0.157E-01    0.517E-02
DAV:  18    -0.237092419189E+03   -0.27030E-04   -0.71477E-06  4104   0.501E-02    0.271E-02
DAV:  19    -0.237092436661E+03   -0.17472E-04   -0.22845E-05  4160   0.424E-02    0.721E-03
DAV:  20    -0.237092439929E+03   -0.32676E-05   -0.11220E-05  3608   0.595E-02
   1 F= -.23709244E+03 E0= -.23709244E+03  d E =-.966032E-12  mag=    11.9999

CrClO, as DFT relaxed it:
Pmmn (origin choice 1); a 3.185, b 3.853, c 7.736, α 90.0, β 90.0, γ 90.0
Cr 2a 0.000 0.000 0.109
Cl 2b 0.000 0.500 0.673
O 2b 0.500 0.000 0.946
Cr has 6 Cl/O at 1.97–2.32 Å.

The relaxation of CrClO on the coarser k-mesh, printed by the script:
step  energy/eV  volume/Å³  force/(eV/Å)  pressure/GPa  cycles
   1   -68.2941    103.872        0.0943        -0.973      21
   2  -68.30775    101.801        0.1006        -0.515      11
   3  -68.32988     98.322        0.1601          0.18      12
   4  -68.34357     94.946         0.165         0.852      12
   5    -68.346      94.09        0.0593         0.671      12
   6  -68.34682     94.554        0.0189          0.25      11
   7  -68.34655     94.926        0.0112        -0.068      13

VASP's OSZICAR for CrClO, on the final 7×6×3 k-mesh:
       N       E                     dE             d eps       ncg     rms          rms(c)
DAV:   1     0.786819764936E+03    0.78682E+03   -0.31159E+04  7624   0.194E+03
DAV:   2     0.179399557368E+01   -0.78503E+03   -0.73056E+03  8792   0.936E+02
DAV:   3    -0.927813727346E+02   -0.94575E+02   -0.90578E+02  9800   0.321E+02
DAV:   4    -0.975949379351E+02   -0.48136E+01   -0.46913E+01  9960   0.707E+01
DAV:   5    -0.978117824298E+02   -0.21684E+00   -0.21362E+00  9648   0.157E+01
DAV:   6    -0.978315562616E+02   -0.19774E-01   -0.19638E-01  9960   0.392E+00    0.263E+01
DAV:   7    -0.689943311813E+02    0.28837E+02   -0.22158E+01  8680   0.106E+02    0.141E+01
DAV:   8    -0.680923086271E+02    0.90202E+00   -0.11452E+01  9760   0.622E+01    0.113E+01
DAV:   9    -0.682393867880E+02   -0.14708E+00   -0.59755E-01  9512   0.206E+01    0.922E+00
DAV:  10    -0.682734164836E+02   -0.34030E-01   -0.10703E+00  9280   0.152E+01    0.301E+00
DAV:  11    -0.683468565820E+02   -0.73440E-01   -0.16261E-01  9224   0.930E+00    0.143E+00
DAV:  12    -0.683489633538E+02   -0.21068E-02   -0.58388E-02 10112   0.528E+00    0.408E-01
DAV:  13    -0.683500273657E+02   -0.10640E-02   -0.29323E-03  9304   0.855E-01    0.203E-01
DAV:  14    -0.683494905625E+02    0.53680E-03   -0.13770E-03  9976   0.613E-01    0.715E-02
DAV:  15    -0.683495232279E+02   -0.32665E-04   -0.26091E-04  9528   0.265E-01    0.396E-02
DAV:  16    -0.683495252510E+02   -0.20231E-05   -0.20505E-05  7696   0.561E-02    0.329E-02
DAV:  17    -0.683495287342E+02   -0.34832E-05   -0.12420E-05  7384   0.850E-02    0.129E-02
DAV:  18    -0.683495324918E+02   -0.37576E-05   -0.87993E-06  4856   0.401E-02    0.695E-03
DAV:  19    -0.683495339680E+02   -0.14762E-05   -0.21663E-06  4472   0.278E-02
   1 F= -.68349534E+02 E0= -.68349534E+02  d E =-.477845E-66  mag=     6.0000

Na5CrCl8, as DFT relaxed it:
Cmmm; a 7.730, b 10.872, c 7.790, α 90.0, β 90.0, γ 90.0
Na 8m 0.250 0.750 0.243
Na 2b 0.500 0.000 0.000
Cr 2c 0.500 0.000 0.500
Cl 8o 0.282 0.000 0.287
Cl 4j 0.500 0.219 0.500
Cl 4i 0.500 0.251 0.000
Na has 6 Cl at 2.70–2.80 Å; Cr has 6 Cl at 2.36–2.38 Å.

The relaxation of Na5CrCl8 on the coarser k-mesh, printed by the script:
step   energy/eV  volume/Å³  force/(eV/Å)  pressure/GPa  cycles
   1   -106.3941     338.65        0.0289        -0.468      21
   2  -106.41227    331.921        0.0357        -0.089      11
   3  -106.41613    327.317         0.004         0.126      11

VASP's OSZICAR for Na5CrCl8, on the final 4×4×3 k-mesh:
       N       E                     dE             d eps       ncg     rms          rms(c)
DAV:   1     0.144410484811E+04    0.14441E+04   -0.51767E+04  4296   0.170E+03
DAV:   2     0.101203601638E+03   -0.13429E+04   -0.12761E+04  6080   0.677E+02
DAV:   3    -0.120840242032E+03   -0.22204E+03   -0.21771E+03  6896   0.250E+02
DAV:   4    -0.132645414928E+03   -0.11805E+02   -0.11726E+02  6248   0.543E+01
DAV:   5    -0.133100944861E+03   -0.45553E+00   -0.45314E+00  5896   0.109E+01
DAV:   6    -0.133159343582E+03   -0.58399E-01   -0.58353E-01  7192   0.508E+00    0.188E+01
DAV:   7    -0.106622712875E+03    0.26537E+02   -0.18401E+01  6336   0.443E+01    0.977E+00
DAV:   8    -0.106355564174E+03    0.26715E+00   -0.29044E+00  6688   0.170E+01    0.792E+00
DAV:   9    -0.106369874922E+03   -0.14311E-01   -0.40751E-01  6192   0.491E+00    0.532E+00
DAV:  10    -0.106382449428E+03   -0.12575E-01   -0.65531E-01  6568   0.508E+00    0.188E+00
DAV:  11    -0.106411700242E+03   -0.29251E-01   -0.97288E-02  6128   0.344E+00    0.950E-01
DAV:  12    -0.106414177343E+03   -0.24771E-02   -0.89264E-03  7400   0.938E-01    0.603E-01
DAV:  13    -0.106416879344E+03   -0.27020E-02   -0.53052E-03  5808   0.841E-01    0.213E-01
DAV:  14    -0.106417209777E+03   -0.33043E-03   -0.20038E-03  6680   0.368E-01    0.104E-01
DAV:  15    -0.106417415978E+03   -0.20620E-03   -0.31247E-04  6824   0.216E-01    0.694E-02
DAV:  16    -0.106417553501E+03   -0.13752E-03   -0.16605E-04  5848   0.836E-02    0.506E-02
DAV:  17    -0.106417564105E+03   -0.10604E-04   -0.55140E-05  5472   0.626E-02    0.227E-02
DAV:  18    -0.106417568463E+03   -0.43582E-05   -0.90752E-06  4232   0.326E-02    0.135E-02
DAV:  19    -0.106417573998E+03   -0.55349E-05   -0.47794E-06  3312   0.195E-02    0.647E-03
DAV:  20    -0.106417575340E+03   -0.13423E-05   -0.23438E-06  3552   0.282E-02
   1 F= -.10641758E+03 E0= -.10641758E+03  d E =-.209036E-21  mag=     3.0000

Further known sources of error: the choice of spin order or orbital filling.
